# Excerpts of the magnetic runs: Sr2Eu2MnMo12Pb7O36 (part 1 of 3)

The nominal charges in Sr2Eu2MnMo12Pb7O36 are Sr +2, Eu +2, Mn +2, Mo +4, Pb +2 and O -2.

Starting structure, polymorph F1 (state F1-1), from a relaxation in r²SCAN+rVV10 that didn't meet its tolerances
atoms  volume (Å³ an atom)
60     12.982

Our DFT code, linear response in r²SCAN+U, polymorph F1, in a first state, with U in = Eu 4.0 eV, Mn 4.0 eV, Mo 4.0 eV, cell repeated 1×1×1
Crystal: 60 atoms, lattice volume = 778.902 Å³
Mn (atom 36 and its equivalents): n₀ = 5.1740, χ₀ = -0.1433 eV⁻¹, χ = -0.0657 eV⁻¹, U = 7.260 eV
Mo (atom 39 and its equivalents): n₀ = 4.2639, χ₀ = -0.5085 eV⁻¹, χ = -0.1836 eV⁻¹, U = 3.445 eV
Mo (atom 40 and its equivalents): n₀ = 4.2926, χ₀ = -0.6028 eV⁻¹, χ = -0.1790 eV⁻¹, U = 3.756 eV
Mo (atom 41 and its equivalents): n₀ = 4.2567, χ₀ = -0.4555 eV⁻¹, χ = -0.1783 eV⁻¹, U = 3.389 eV
Mo (atom 42 and its equivalents): n₀ = 4.3455, χ₀ = -0.4095 eV⁻¹, χ = -0.1706 eV⁻¹, U = 3.406 eV
Mo (atom 43 and its equivalents): n₀ = 4.2192, χ₀ = -0.5069 eV⁻¹, χ = -0.1815 eV⁻¹, U = 3.507 eV
Mo (atom 44 and its equivalents): n₀ = 4.2671, χ₀ = -0.4319 eV⁻¹, χ = -0.1753 eV⁻¹, U = 3.364 eV
Mo (atom 45 and its equivalents): n₀ = 4.3033, χ₀ = -0.9394 eV⁻¹, χ = -0.1834 eV⁻¹, U = 3.988 eV
Mo (atom 46 and its equivalents): n₀ = 4.1680, χ₀ = -0.5125 eV⁻¹, χ = -0.1827 eV⁻¹, U = 3.494 eV
Mo (atom 47 and its equivalents): n₀ = 4.3359, χ₀ = -0.4411 eV⁻¹, χ = -0.1718 eV⁻¹, U = 3.491 eV
Mo (atom 48 and its equivalents): n₀ = 4.2848, χ₀ = -0.4932 eV⁻¹, χ = -0.1843 eV⁻¹, U = 3.383 eV
Mo (atom 49 and its equivalents): n₀ = 4.2616, χ₀ = -0.4767 eV⁻¹, χ = -0.1804 eV⁻¹, U = 3.439 eV
Mo (atom 50 and its equivalents): n₀ = 4.2796, χ₀ = -0.4908 eV⁻¹, χ = -0.1828 eV⁻¹, U = 3.401 eV
Eu (atom 51 and its equivalents): n₀ = 6.4120, χ₀ = -1.6720 eV⁻¹, χ = -0.1386 eV⁻¹, U = 6.364 eV
Eu (atom 52 and its equivalents): n₀ = 6.4325, χ₀ = -1.8096 eV⁻¹, χ = -0.1405 eV⁻¹, U = 6.207 eV

Our DFT code, linear response in r²SCAN+U, polymorph F1, in the lowest state of an earlier search, with U in = Eu 6.29 eV, Mn 7.26 eV, Mo 3.51 eV, cell repeated 1×1×1
Crystal: 60 atoms, lattice volume = 778.902 Å³
Mn (atom 36 and its equivalents): n₀ = 5.1684, χ₀ = -0.0482 eV⁻¹, χ = -0.0402 eV⁻¹, U = 4.080 eV
Mo (atom 39 and its equivalents): n₀ = 4.3025, χ₀ = -0.5711 eV⁻¹, χ = -0.1857 eV⁻¹, U = 3.543 eV
Mo (atom 40 and its equivalents): n₀ = 4.3260, χ₀ = -0.5736 eV⁻¹, χ = -0.1858 eV⁻¹, U = 3.528 eV
Mo (atom 41 and its equivalents): n₀ = 4.2426, χ₀ = -0.6193 eV⁻¹, χ = -0.1868 eV⁻¹, U = 3.644 eV
Mo (atom 42 and its equivalents): n₀ = 4.4042, χ₀ = -0.4798 eV⁻¹, χ = -0.1763 eV⁻¹, U = 3.543 eV
Mo (atom 43 and its equivalents): n₀ = 4.3139, χ₀ = -0.6210 eV⁻¹, χ = -0.1866 eV⁻¹, U = 3.642 eV
Mo (atom 44 and its equivalents): n₀ = 4.2635, χ₀ = -0.6035 eV⁻¹, χ = -0.1857 eV⁻¹, U = 3.634 eV
Mo (atom 45 and its equivalents): n₀ = 4.3368, χ₀ = -0.5581 eV⁻¹, χ = -0.1846 eV⁻¹, U = 3.568 eV
Mo (atom 46 and its equivalents): n₀ = 4.2488, χ₀ = -0.6043 eV⁻¹, χ = -0.1867 eV⁻¹, U = 3.601 eV
Mo (atom 47 and its equivalents): n₀ = 4.4098, χ₀ = -1.0395 eV⁻¹, χ = -0.1790 eV⁻¹, U = 4.113 eV
Mo (atom 48 and its equivalents): n₀ = 4.3466, χ₀ = -0.5605 eV⁻¹, χ = -0.1859 eV⁻¹, U = 3.473 eV
Mo (atom 49 and its equivalents): n₀ = 4.3263, χ₀ = -0.5780 eV⁻¹, χ = -0.1842 eV⁻¹, U = 3.634 eV
Mo (atom 50 and its equivalents): n₀ = 4.3173, χ₀ = -0.5468 eV⁻¹, χ = -0.1850 eV⁻¹, U = 3.495 eV
Eu (atom 51 and its equivalents): n₀ = 6.1205, χ₀ = -1.8628 eV⁻¹, χ = -0.1310 eV⁻¹, U = 6.998 eV
Eu (atom 52 and its equivalents): n₀ = 6.1620, χ₀ = -1.7071 eV⁻¹, χ = -0.1346 eV⁻¹, U = 6.700 eV

Our DFT code, linear response in r²SCAN+U, polymorph F1, in the lowest state of an earlier search, with U in = Eu 6.85 eV, Mn 4.08 eV, Mo 3.62 eV, cell repeated 1×1×1
Crystal: 60 atoms, lattice volume = 778.902 Å³
Mn (atom 36 and its equivalents): n₀ = 5.1995, χ₀ = -0.0788 eV⁻¹, χ = -0.0572 eV⁻¹, U = 4.728 eV
Mo (atom 39 and its equivalents): n₀ = 4.2981, χ₀ = -0.5613 eV⁻¹, χ = -0.1859 eV⁻¹, U = 3.509 eV
Mo (atom 40 and its equivalents): n₀ = 4.3282, χ₀ = -0.5690 eV⁻¹, χ = -0.1865 eV⁻¹, U = 3.498 eV
Mo (atom 41 and its equivalents): n₀ = 4.2389, χ₀ = -0.6095 eV⁻¹, χ = -0.1870 eV⁻¹, U = 3.611 eV
Mo (atom 42 and its equivalents): n₀ = 4.4064, χ₀ = -0.4403 eV⁻¹, χ = -0.1759 eV⁻¹, U = 3.349 eV
Mo (atom 43 and its equivalents): n₀ = 4.3112, χ₀ = -0.6144 eV⁻¹, χ = -0.1868 eV⁻¹, U = 3.621 eV
Mo (atom 44 and its equivalents): n₀ = 4.2636, χ₀ = -0.5954 eV⁻¹, χ = -0.1857 eV⁻¹, U = 3.617 eV
Mo (atom 45 and its equivalents): n₀ = 4.3328, χ₀ = -0.5395 eV⁻¹, χ = -0.1849 eV⁻¹, U = 3.423 eV
Mo (atom 46 and its equivalents): n₀ = 4.2435, χ₀ = -0.5993 eV⁻¹, χ = -0.1871 eV⁻¹, U = 3.582 eV
Mo (atom 47 and its equivalents): n₀ = 4.4207, χ₀ = -0.4174 eV⁻¹, χ = -0.1708 eV⁻¹, U = 3.087 eV
Mo (atom 48 and its equivalents): n₀ = 4.3450, χ₀ = -0.5582 eV⁻¹, χ = -0.1866 eV⁻¹, U = 3.454 eV
Mo (atom 49 and its equivalents): n₀ = 4.3269, χ₀ = -0.5466 eV⁻¹, χ = -0.1844 eV⁻¹, U = 3.465 eV
Mo (atom 50 and its equivalents): n₀ = 4.3140, χ₀ = -0.5375 eV⁻¹, χ = -0.1851 eV⁻¹, U = 3.466 eV
Eu (atom 51 and its equivalents): n₀ = 6.0434, χ₀ = -0.6912 eV⁻¹, χ = -0.0628 eV⁻¹, U = 14.405 eV
Eu (atom 52 and its equivalents): n₀ = 6.0596, χ₀ = -0.6738 eV⁻¹, χ = -0.0708 eV⁻¹, U = 12.528 eV

Our DFT code, linear response in r²SCAN+U, polymorph F1, in the lowest state of the search below, with U in = Eu 6.85 eV, Mn 4.73 eV, Mo 3.47 eV, cell repeated 1×1×1
Crystal: 60 atoms, lattice volume = 778.902 Å³
Mn (atom 36 and its equivalents): n₀ = 5.1931, χ₀ = -0.0704 eV⁻¹, χ = -0.0531 eV⁻¹, U = 4.594 eV
Mo (atom 39 and its equivalents): n₀ = 4.3046, χ₀ = -0.5750 eV⁻¹, χ = -0.1865 eV⁻¹, U = 3.529 eV
Mo (atom 40 and its equivalents): n₀ = 4.3318, χ₀ = -0.5803 eV⁻¹, χ = -0.1869 eV⁻¹, U = 3.512 eV
Mo (atom 41 and its equivalents): n₀ = 4.2435, χ₀ = -0.6198 eV⁻¹, χ = -0.1875 eV⁻¹, U = 3.620 eV
Mo (atom 42 and its equivalents): n₀ = 4.4088, χ₀ = -0.4530 eV⁻¹, χ = -0.1773 eV⁻¹, U = 3.365 eV
Mo (atom 43 and its equivalents): n₀ = 4.3145, χ₀ = -0.6200 eV⁻¹, χ = -0.1870 eV⁻¹, U = 3.625 eV
Mo (atom 44 and its equivalents): n₀ = 4.2676, χ₀ = -0.6047 eV⁻¹, χ = -0.1863 eV⁻¹, U = 3.623 eV
Mo (atom 45 and its equivalents): n₀ = 4.3412, χ₀ = -0.5539 eV⁻¹, χ = -0.1857 eV⁻¹, U = 3.430 eV
Mo (atom 46 and its equivalents): n₀ = 4.2486, χ₀ = -0.6075 eV⁻¹, χ = -0.1875 eV⁻¹, U = 3.589 eV
Mo (atom 47 and its equivalents): n₀ = 4.4232, χ₀ = -0.4833 eV⁻¹, χ = -0.1731 eV⁻¹, U = 3.100 eV
Mo (atom 48 and its equivalents): n₀ = 4.3529, χ₀ = -0.5718 eV⁻¹, χ = -0.1870 eV⁻¹, U = 3.474 eV
Mo (atom 49 and its equivalents): n₀ = 4.3312, χ₀ = -0.5598 eV⁻¹, χ = -0.1851 eV⁻¹, U = 3.467 eV
Mo (atom 50 and its equivalents): n₀ = 4.3196, χ₀ = -0.5505 eV⁻¹, χ = -0.1858 eV⁻¹, U = 3.483 eV
Eu (atom 51 and its equivalents): n₀ = 6.0455, χ₀ = -1.1534 eV⁻¹, χ = -0.0694 eV⁻¹, U = 13.472 eV
Eu (atom 52 and its equivalents): n₀ = 6.0641, χ₀ = -1.0796 eV⁻¹, χ = -0.0824 eV⁻¹, U = 11.069 eV



Occupation-matrix control in r²SCAN+U, polymorph F1, Mn with 5 electrons: 5 of 5 starts converged (the shell has 1 high-spin filling), and the lowest 5 are listed
start                        above lowest (eV an ion)  gap (eV)  moments (μB)
↑ z2 xz yz x2-y2 xy, ↓ none  0.0000                    0.20      Mn +3.99 Mo |m| 0.02 to 1.16 Eu +5.92,+5.93
↑ z2 xz yz xy, ↓ xz          1.7431                    0.19      Mn +2.48 Mo |m| 0.04 to 1.16 Eu +5.92,+5.92
↑ z2 xz yz xy, ↓ xy          1.9378                    0.22      Mn +2.46 Mo |m| 0.05 to 1.16 Eu +5.92,+5.92
↑ xz yz xy, ↓ xz xy          2.1890                    0.23      Mn +0.86 Mo |m| 0.04 to 1.16 Eu +5.92,+5.92
↑ xz yz xy, ↓ yz xy          2.2006                    0.22      Mn +0.84 Mo |m| 0.04 to 1.16 Eu +5.92,+5.92

Occupation-matrix control in r²SCAN+U, polymorph F1, Mo with 1 electrons on nine of the cell's twelve Mo ions, over which the whole cell's energy is shared, while the others start as they last ended: 5 of 5 starts converged (the shell has 5 high-spin fillings), and the lowest 5 are listed
start            above lowest (eV an ion)  gap (eV)  moments (μB)
↑ yz, ↓ none     0.0000                    0.20      Mn +3.99 Mo |m| 0.08 to 1.16 Eu +5.92,+5.93
↑ x2-y2, ↓ none  0.0303                    0.18      Mn +3.99 Mo |m| 0.00 to 1.16 Eu +5.92,+5.93
↑ z2, ↓ none     0.0303                    0.18      Mn +3.99 Mo |m| 0.00 to 1.16 Eu +5.92,+5.93
↑ xy, ↓ none     0.0810                    0.08      Mn +3.99 Mo |m| 0.19 to 1.16 Eu +5.92,+5.98
↑ xz, ↓ none     0.1345                    0.05      Mn +3.99 Mo |m| 0.11 to 1.17 Eu +6.03,+6.06

Occupation-matrix control in r²SCAN+U, polymorph F1, Mo with 2 electrons on three of the cell's twelve Mo ions, over which the whole cell's energy is shared, while the others start as they last ended: 12 of 12 starts converged (the shell has 10 high-spin fillings), and the lowest 10 are listed
start               above lowest (eV an ion)  gap (eV)  moments (μB)
↑ x2-y2 xy, ↓ none  0.0000                    0.20      Mn +3.99 Mo |m| 0.02 to 1.16 Eu +5.92,+5.95
↑ z2 xy, ↓ none     0.0005                    0.20      Mn +3.99 Mo |m| 0.02 to 1.16 Eu +5.92,+5.93
↑ xz yz, ↓ none     0.0036                    0.20      Mn +3.99 Mo |m| 0.02 to 1.16 Eu +5.92,+5.93
↑ z2 yz, ↓ none     0.0038                    0.20      Mn +3.99 Mo |m| 0.02 to 1.16 Eu +5.92,+5.93
↑ yz xy, ↓ none     0.0089                    0.20      Mn +3.99 Mo |m| 0.02 to 1.16 Eu +5.92,+5.93
↑ z2 x2-y2, ↓ none  0.0586                    0.01      Mn +3.99 Mo |m| 0.02 to 1.06 Eu +6.28,+6.39
↑ yz x2-y2, ↓ none  0.0622                    0.00      Mn +3.99 Mo |m| 0.02 to 1.06 Eu +6.28,+6.38
↑ xz x2-y2, ↓ none  0.0628                    0.01      Mn +3.99 Mo |m| 0.02 to 1.07 Eu +6.29,+6.38
↑ xz xy, ↓ none     0.0734                    0.24      Mn +3.99 Mo |m| 0.04 to 1.16 Eu +5.92,+5.93
↑ z2 xz, ↓ none     0.0784                    0.01      Mn +3.99 Mo |m| 0.02 to 1.06 Eu +6.29,+6.39

Occupation-matrix control in r²SCAN+U, polymorph F1, Eu with 6 electrons: 12 of 12 starts converged (its two orbital bases give 11 distinct high-spin fillings), and the lowest 10 are listed
start                                              above lowest (eV an ion)  gap (eV)  moments (μB)
↑ x3 z3 x(y2-z2) y(z2-x2) z(x2-y2) xyz, ↓ none     0.0000                    0.21      Mn +3.99 Mo |m| 0.02 to 1.16 Eu +5.92,+5.94
↑ z3 xz2 yz2 z(x2-y2) xyz x(x2-3y2), ↓ none        0.0000                    0.21      Mn +3.99 Mo |m| 0.02 to 1.16 Eu +5.92,+5.94
↑ y3 z3 x(y2-z2) y(z2-x2) z(x2-y2) xyz, ↓ none     0.0002                    0.20      Mn +3.99 Mo |m| 0.02 to 1.16 Eu +5.92,+5.93
↑ z3 xz2 yz2 z(x2-y2) xyz y(3x2-y2), ↓ none        0.0003                    0.20      Mn +3.99 Mo |m| 0.02 to 1.16 Eu +5.92,+5.94
↑ x3 y3 x(y2-z2) y(z2-x2) z(x2-y2) xyz, ↓ none     0.0003                    0.20      Mn +3.99 Mo |m| 0.02 to 1.16 Eu +5.92,+5.94
↑ z3 yz2 z(x2-y2) xyz x(x2-3y2) y(3x2-y2), ↓ none  0.0005                    0.20      Mn +3.99 Mo |m| 0.02 to 1.16 Eu +5.92,+5.93
↑ x3 y3 z3 x(y2-z2) y(z2-x2) z(x2-y2) xyz, ↓ none  0.0009                    0.20      Mn +3.99 Mo |m| 0.02 to 1.16 Eu +5.92,+5.92
↑ z3 xz2 z(x2-y2) xyz x(x2-3y2) y(3x2-y2), ↓ none  0.0010                    0.20      Mn +3.99 Mo |m| 0.02 to 1.16 Eu +5.92,+5.93
↑ x3 y3 z3 x(y2-z2) y(z2-x2) z(x2-y2), ↓ none      0.0032                    0.21      Mn +3.99 Mo |m| 0.02 to 1.16 Eu +5.92,+5.92
↑ x3 y3 z3 y(z2-x2) z(x2-y2) xyz, ↓ none           0.0129                    0.21      Mn +3.99 Mo |m| 0.02 to 1.16 Eu +5.92,+5.95

U-ramping in r²SCAN+U, polymorph F1
share of U  E (eV)         gap (eV)
0           -192128.43484  0.0
0.1         -192123.23102  0.0
0.2         -192118.06299  0.0
0.4         -192107.81632  0.008
0.6         -192097.74652  0.014
0.8         -192087.99989  0.005
1           -192078.57307  0.14

The routes to the ground state at that U, polymorph F1. Each is named for its start, which the run is free to leave. The fillings tried have the nominal charge's count of electrons, or one within an electron of it. Where none of them beat the state that the search began with, an element's lowest filling is that state's
route                          E (eV)         gap (eV)  moments (μB)
lowest of all                  -192078.82706  0.211     Mn -3.98 Mo |m| 0.09 to 1.16 Eu +5.92,+5.93
each element's lowest filling  -192078.5739   0.192     Mn +3.99 Mo |m| 0.03 to 1.16 Eu +5.92,+5.95
Our code's search              -192078.82706  0.211     Mn -3.98 Mo |m| 0.09 to 1.16 Eu +5.92,+5.93
U-ramping                      -192078.57307  0.14      Mn +3.99 Mo |m| 0.05 to 1.05 Eu +6.66,+5.97

Unlike fillings after relaxation of the cell and atoms in r²SCAN+U+D4, polymorph F1. The spin orders are calculated on filling 1
state      atoms  volume (Å³ an atom)  space group  E (eV)         gap (eV)  moments (μB)
filling 1  60     13.762               P1           -192091.34333  0.572     Mn +4.14 Mo |m| 0.01 to 1.74 Eu +5.93,+5.88
filling 2  60     13.757               P1           -192091.34287  0.575     Mn +4.14 Mo |m| 0.01 to 1.74 Eu +5.93,+5.88
filling 3  60     13.809               P1           -192091.01673  1.077     Mn +4.15 Mo |m| 0.01 to 1.70 Eu +6.76,+5.90

The same in HSE06+D4, polymorph F1
state      E (eV)         gap (eV)  moments (μB)
filling 1  -191842.15065  0.611     Mn +4.09 Mo |m| 0.01 to 1.66 Eu +6.15,+5.95
filling 3  -191841.96312  0.459     Mn +4.10 Mo |m| 0.00 to 1.58 Eu +6.70,+6.01

The primitive cell to which the supercells and wavevectors below refer, and its spins, polymorph F1
a =   7.9928   0.1004  -0.0399  (Å; length 7.994)
b =   3.7932   8.8836   0.0199  (Å; length 9.660)
c =   0.7530   3.2322  11.7022  (Å; length 12.164)
element  fractional position   moment (μB)
Mn       0.5172 0.5101 0.2355  +4.14
Mo       0.2009 0.5021 0.0559  +0.51
Mo       0.3218 0.1366 0.5431  +1.05
Mo       0.8552 0.8139 0.9542  +1.70
Mo       0.6517 0.8974 0.4318  -1.06
Mo       0.2064 0.1688 0.0414  +1.09
Mo       0.3373 0.7861 0.5641  -1.00
Mo       0.8335 0.4843 0.9641  -1.06
Mo       0.6581 0.5513 0.4567  +1.74
Mo       0.1852 0.8353 0.0520  -1.70
Eu       0.5853 0.1776 0.1621  +5.93
Eu       0.5957 0.8233 0.1525  +5.88
The search's lowest state had opposed moments. At least one of them, on Mo, is too small in this relaxed state to count among these spins, so every order below may lie above a state that keeps it.



Orders of polymorph F1 that are left out of that ranking and of the fit
supercell    spins                     above parallel (meV a primitive cell)  why
100/010/001  uddddddddduu              28.389                                 A shell's filling changed, in it or in its cell's parallel start.
100/010/001  uuddddudduuu              -164.185                               A shell's filling changed, in it or in its cell's parallel start.
100/010/001  uudududududd              11.406                                 A shell's filling changed, in it or in its cell's parallel start.
100/010/001  uddddddudddd              -11.513                                A shell's filling changed, in it or in its cell's parallel start.
100/010/001  uuddudduduuu              -141.829                               A shell's filling changed, in it or in its cell's parallel start.
100/010/001  uududuuudduu              -176.274                               A shell's filling changed, in it or in its cell's parallel start.
100/010/001  udududdduuuu              -172.870                               A shell's filling changed, in it or in its cell's parallel start.
100/010/001  uudduuuddduu              -31.736                                A shell's filling changed, in it or in its cell's parallel start.
100/010/001  uuudduuddudd              -230.188                               A shell's filling changed, in it or in its cell's parallel start.
100/010/001  uuudduddduuu              -219.209                               A shell's filling changed, in it or in its cell's parallel start.
100/010/001  uuuuddddduud              13.346                                 A shell's filling changed, in it or in its cell's parallel start.
100/010/001  uduudddddudu              -23.133                                A shell's filling changed, in it or in its cell's parallel start.
100/010/001  udddduudduud              -159.222                               A shell's filling changed, in it or in its cell's parallel start.
200/010/001  ddddduuuududuuuuddudduuu  -155.465                               A shell's filling changed, in it or in its cell's parallel start.
100/011/002  ududuuuuduuddududddduddu  -36.259                                A shell's filling changed, in it or in its cell's parallel start.





No Monte Carlo for polymorph F1, as the fit doesn't determine the couplings: it misses an order that is left out by over two fifths of the rms energy
range of the orders' energies, a spin, over k_B (K): 277

The lowest order after its own relaxation in r²SCAN+U+D4, polymorph F1
state         atoms  volume (Å³ an atom)  space group  E (eV)         gap (eV)  moments (μB)
lowest order  60     13.767               P1           -192091.40054  0.549     Mn +4.16 Mo |m| 0.01 to 1.75 Eu -5.93,-5.89



Our DFT code, the lowest of the runs with spin–orbit coupling, polymorph F1. Fully relativistic potentials give this energy a zero of its own.
  R²SCAN+U gives a shell that isn't half full too little orbital moment, in an f shell by several times, so its orbital and total
  moments here are unreliable
Magnetization: |M| = 6.9473 μB,  M = (-0.0054, -6.9473, +0.0060) μB
E sigma→0 (E₀):  -191734.973696 eV
--- Hubbard shell moments (per corrected site; Tr N in electrons; μ in μ_B) ---
  shell 0 (Mn): Tr N=5.1720  μ_S=(+0.0001, +4.7485, -0.0002)  μ_L=(+0.0001, +0.0007, +0.0003)  μ=(+0.0002, +4.7492, +0.0001)
  shell 1 (Mo): Tr N=4.0939  μ_S=(+0.0002, -1.7893, +0.0005)  μ_L=(-0.0301, +0.1028, -0.0042)  μ=(-0.0300, -1.6865, -0.0037)
  shell 2 (Mo): Tr N=3.9736  μ_S=(+0.0005, +1.0135, +0.0011)  μ_L=(-0.0002, -0.0693, +0.0039)  μ=(+0.0003, +0.9443, +0.0050)
  shell 3 (Mo): Tr N=4.1149  μ_S=(+0.0072, -1.8884, -0.0016)  μ_L=(-0.0359, +0.0986, -0.0025)  μ=(-0.0287, -1.7898, -0.0041)
  shell 4 (Mo): Tr N=4.3516  μ_S=(+0.0007, -2.6814, -0.0006)  μ_L=(+0.0008, +0.0558, -0.0013)  μ=(+0.0015, -2.6257, -0.0019)
  (the other shells' lines are left out)

Our DFT code, high-frequency dielectric response in HSE06, polymorph F1
The run left the spins that it started with, so it sets no share of exact exchange, and the final method is HSE06+D4.



Our DFT code, HSE06+D4, polymorph F1: the lowest order once more, with slower mixing and whole bands filled, since none of the final hybrid runs ended in it. It is on the structure that r²SCAN+U+D4 relaxed, at 500 eV and on a 2×2×1 k-mesh
Crystal: 60 atoms, lattice volume = 826.030 Å³
Magnetization: -5.0000 μB (273.0000 up, 278.0000 down)
Absolute magnetization: 40.3109 μB (∫|ρ↑−ρ↓|, with the PAW one-centre terms)
E sigma→0 (E₀):  -191842.108742 eV
gap on that mesh (eV): 0.596
element  moment in r²SCAN+U (μB)  in HSE06 (μB)
Mn       +4.16                    +4.11
Mo       +0.54                    +0.51
Mo       -1.07                    -1.02
Mo       -1.71                    -1.58
Mo       +1.07                    +1.02
Mo       +1.10                    +1.06
Mo       -1.01                    -0.95
Mo       -1.06                    -1.01
Mo       +1.75                    +1.68
Mo       +1.72                    +1.63
Eu       -5.93                    -6.14
Eu       -5.89                    -5.96

Starting structure, polymorph F4 (state F4-956), from a relaxation in r²SCAN+rVV10 that didn't meet its tolerances
atoms  volume (Å³ an atom)
60     12.593

Our DFT code, linear response in r²SCAN+U, polymorph F4, in a first state, with U in = Eu 4.0 eV, Mn 4.0 eV, Mo 4.0 eV, cell repeated 1×1×1
Crystal: 60 atoms, lattice volume = 755.589 Å³
Mn (atom 36 and its equivalents): n₀ = 5.1575, χ₀ = -0.0422 eV⁻¹, χ = -0.0375 eV⁻¹, U = 3.006 eV
Mo (atom 39 and its equivalents): n₀ = 4.1623, χ₀ = -0.4805 eV⁻¹, χ = -0.1657 eV⁻¹, U = 3.885 eV
Mo (atom 40 and its equivalents): n₀ = 4.0959, χ₀ = -0.3496 eV⁻¹, χ = -0.1657 eV⁻¹, U = 3.167 eV
Mo (atom 41 and its equivalents): n₀ = 4.1659, χ₀ = -0.5849 eV⁻¹, χ = -0.1709 eV⁻¹, U = 4.032 eV
Mo (atom 42 and its equivalents): n₀ = 4.1230, χ₀ = -0.3936 eV⁻¹, χ = -0.1709 eV⁻¹, U = 3.272 eV
Mo (atom 43 and its equivalents): n₀ = 4.1085, χ₀ = -0.3708 eV⁻¹, χ = -0.1682 eV⁻¹, U = 3.208 eV
Mo (atom 44 and its equivalents): n₀ = 4.1002, χ₀ = -0.3401 eV⁻¹, χ = -0.1654 eV⁻¹, U = 3.098 eV
Eu (atom 51 and its equivalents): n₀ = 6.8552, χ₀ = -1.1007 eV⁻¹, χ = -0.1254 eV⁻¹, U = 7.011 eV
(the other sites' lines are left out, though they count in each element's mean)

Our DFT code, linear response in r²SCAN+U, polymorph F4, in the lowest state of an earlier search, with U in = Eu 7.18 eV, Mn 3.01 eV, Mo 3.44 eV, cell repeated 1×1×1
Crystal: 60 atoms, lattice volume = 755.589 Å³
Mn (atom 36 and its equivalents): n₀ = 5.1707, χ₀ = -0.0485 eV⁻¹, χ = -0.0420 eV⁻¹, U = 3.196 eV
Mo (atom 39 and its equivalents): n₀ = 4.1732, χ₀ = -0.4964 eV⁻¹, χ = -0.1679 eV⁻¹, U = 3.878 eV
Mo (atom 40 and its equivalents): n₀ = 4.1141, χ₀ = -0.3510 eV⁻¹, χ = -0.1661 eV⁻¹, U = 3.161 eV
Mo (atom 41 and its equivalents): n₀ = 4.1232, χ₀ = -0.4862 eV⁻¹, χ = -0.1713 eV⁻¹, U = 3.734 eV
Mo (atom 42 and its equivalents): n₀ = 4.1382, χ₀ = -0.3894 eV⁻¹, χ = -0.1710 eV⁻¹, U = 3.255 eV
Mo (atom 43 and its equivalents): n₀ = 4.1172, χ₀ = -0.3629 eV⁻¹, χ = -0.1675 eV⁻¹, U = 3.199 eV
Mo (atom 44 and its equivalents): n₀ = 4.1234, χ₀ = -0.3516 eV⁻¹, χ = -0.1674 eV⁻¹, U = 3.118 eV
Mo (atom 45 and its equivalents): n₀ = 4.1349, χ₀ = -0.3751 eV⁻¹, χ = -0.1706 eV⁻¹, U = 3.176 eV
Mo (atom 46 and its equivalents): n₀ = 4.1819, χ₀ = -0.5034 eV⁻¹, χ = -0.1680 eV⁻¹, U = 3.900 eV
Mo (atom 47 and its equivalents): n₀ = 4.1284, χ₀ = -0.3774 eV⁻¹, χ = -0.1692 eV⁻¹, U = 3.242 eV
Mo (atom 48 and its equivalents): n₀ = 4.1142, χ₀ = -0.3554 eV⁻¹, χ = -0.1663 eV⁻¹, U = 3.189 eV
Mo (atom 49 and its equivalents): n₀ = 4.1358, χ₀ = -0.3949 eV⁻¹, χ = -0.1708 eV⁻¹, U = 3.291 eV
Mo (atom 50 and its equivalents): n₀ = 4.1632, χ₀ = -0.5103 eV⁻¹, χ = -0.1691 eV⁻¹, U = 3.890 eV
Eu (atom 51 and its equivalents): n₀ = 6.9920, χ₀ = -0.0269 eV⁻¹, χ = -0.0218 eV⁻¹, U = 8.570 eV
Eu (atom 52 and its equivalents): n₀ = 6.9887, χ₀ = -0.0308 eV⁻¹, χ = -0.0244 eV⁻¹, U = 8.527 eV

Our DFT code, linear response in r²SCAN+U, polymorph F4, in the lowest state of the search below, with U in = Eu 8.55 eV, Mn 3.2 eV, Mo 3.42 eV, cell repeated 1×1×1
Crystal: 60 atoms, lattice volume = 755.589 Å³
Mn (atom 36 and its equivalents): n₀ = 5.1671, χ₀ = -0.0471 eV⁻¹, χ = -0.0410 eV⁻¹, U = 3.176 eV
Mo (atom 39 and its equivalents): n₀ = 4.0979, χ₀ = -0.4490 eV⁻¹, χ = -0.1706 eV⁻¹, U = 3.603 eV
Mo (atom 40 and its equivalents): n₀ = 4.1173, χ₀ = -0.3511 eV⁻¹, χ = -0.1665 eV⁻¹, U = 3.145 eV
Mo (atom 41 and its equivalents): n₀ = 4.1100, χ₀ = -0.4313 eV⁻¹, χ = -0.1687 eV⁻¹, U = 3.580 eV
Mo (atom 42 and its equivalents): n₀ = 4.1274, χ₀ = -0.3856 eV⁻¹, χ = -0.1702 eV⁻¹, U = 3.268 eV
Mo (atom 43 and its equivalents): n₀ = 4.1056, χ₀ = -0.3570 eV⁻¹, χ = -0.1666 eV⁻¹, U = 3.191 eV
Mo (atom 44 and its equivalents): n₀ = 4.1168, χ₀ = -0.3524 eV⁻¹, χ = -0.1670 eV⁻¹, U = 3.140 eV
Mo (atom 45 and its equivalents): n₀ = 4.2702, χ₀ = -0.4469 eV⁻¹, χ = -0.1644 eV⁻¹, U = 3.731 eV
Mo (atom 46 and its equivalents): n₀ = 4.1363, χ₀ = -0.5060 eV⁻¹, χ = -0.1741 eV⁻¹, U = 3.688 eV
Mo (atom 47 and its equivalents): n₀ = 4.1682, χ₀ = -0.4058 eV⁻¹, χ = -0.1712 eV⁻¹, U = 3.321 eV
Mo (atom 48 and its equivalents): n₀ = 4.1071, χ₀ = -0.3465 eV⁻¹, χ = -0.1654 eV⁻¹, U = 3.151 eV
Mo (atom 49 and its equivalents): n₀ = 4.1312, χ₀ = -0.3843 eV⁻¹, χ = -0.1697 eV⁻¹, U = 3.275 eV
Mo (atom 50 and its equivalents): n₀ = 4.0916, χ₀ = -0.4441 eV⁻¹, χ = -0.1704 eV⁻¹, U = 3.588 eV
Eu (atom 51 and its equivalents): n₀ = 7.0012, χ₀ = -0.0119 eV⁻¹, χ = -0.0109 eV⁻¹, U = 7.752 eV
Eu (atom 52 and its equivalents): n₀ = 6.9987, χ₀ = -0.0144 eV⁻¹, χ = -0.0129 eV⁻¹, U = 7.984 eV



Occupation-matrix control in r²SCAN+U, polymorph F4, Mn with 5 electrons: 5 of 5 starts converged (the shell has 1 high-spin filling), and the lowest 5 are listed
start                        above lowest (eV an ion)  gap (eV)  moments (μB)
↑ z2 xz yz x2-y2 xy, ↓ none  0.0000                    0.00      Mn +4.22 Mo |m| 1.03 to 1.18 Eu +6.78,+6.78
↑ z2 xz x2-y2 xy, ↓ x2-y2    0.0000                    0.00      Mn +4.22 Mo |m| 1.02 to 1.18 Eu +6.78,+6.78
↑ z2 yz x2-y2 xy, ↓ x2-y2    0.0000                    0.00      Mn +4.22 Mo |m| 1.03 to 1.18 Eu +6.78,+6.78
↑ z2 x2-y2 xy, ↓ z2 x2-y2    2.5400                    0.00      Mn +0.88 Mo |m| 1.03 to 1.18 Eu +6.78,+6.78
↑ z2 x2-y2 xy, ↓ x2-y2 xy    2.5400                    0.00      Mn +0.88 Mo |m| 1.03 to 1.18 Eu +6.78,+6.78

Occupation-matrix control in r²SCAN+U, polymorph F4, Mo with 2 electrons: 12 of 12 starts converged (the shell has 10 high-spin fillings), and the lowest 10 are listed
start               above lowest (eV an ion)  gap (eV)  moments (μB)
↑ z2 xy, ↓ none     0.0000                    0.00      Mn +4.22 Mo |m| 1.01 to 1.38 Eu +6.78,+6.78
↑ xz yz, ↓ none     0.0012                    0.14      Mn +4.22 Mo |m| 0.99 to 1.25 Eu +6.78,+6.78
↑ z2 x2-y2, ↓ none  0.0016                    0.00      Mn +4.22 Mo |m| 1.02 to 1.20 Eu +6.78,+6.78
↑ xz x2-y2, ↓ none  0.0021                    0.00      Mn +4.22 Mo |m| 1.03 to 1.23 Eu +6.78,+6.78
↑ yz x2-y2, ↓ none  0.0021                    0.00      Mn +4.22 Mo |m| 1.03 to 1.23 Eu +6.78,+6.78
↑ xz xy, ↓ none     0.0033                    0.00      Mn +4.22 Mo |m| 1.03 to 1.18 Eu +6.78,+6.78
↑ yz xy, ↓ none     0.0033                    0.00      Mn +4.22 Mo |m| 1.03 to 1.18 Eu +6.78,+6.78
↑ z2 xz, ↓ none     0.0033                    0.00      Mn +4.22 Mo |m| 1.03 to 1.18 Eu +6.78,+6.78
↑ x2-y2 xy, ↓ none  0.0050                    0.00      O |m| 0.00 to 0.10 Mn +4.22 Mo |m| 1.04 to 1.20 Eu +6.78,+6.78
↑ z2 yz, ↓ none     0.0125                    0.00      Mn +4.22 Mo |m| 0.99 to 1.25 Eu +6.78,+6.78

Occupation-matrix control in r²SCAN+U, polymorph F4, Eu with 7 electrons: 1 of 1 starts converged (its two orbital bases give 1 distinct high-spin filling), and the lowest 1 are listed
start                                              above lowest (eV an ion)  gap (eV)  moments (μB)
↑ x3 y3 z3 x(y2-z2) y(z2-x2) z(x2-y2) xyz, ↓ none  0.0000                    0.00      Mn +4.22 Mo |m| 1.03 to 1.18 Eu +6.78,+6.78

U-ramping in r²SCAN+U, polymorph F4
share of U  E (eV)         gap (eV)
0           -192125.87736  0.0
0.1         -192121.49008  0.0
0.2         -192117.1737   0.0
0.4         -192108.89368  0.0
0.6         -192098.41964  0.0
0.8         -192091.0268   0.0
1           -192083.93508  0.0

The routes to the ground state at that U, polymorph F4. Each is named for its start, which the run is free to leave. The fillings tried have the nominal charge's count of electrons, or one within an electron of it. Where none of them beat the state that the search began with, an element's lowest filling is that state's
route                          E (eV)         gap (eV)  moments (μB)
lowest of all                  -192087.73181  0.0       Mn +4.22 Mo |m| 1.01 to 1.38 Eu +6.78,+6.78
each element's lowest filling  -192087.7318   0.0       Mn +4.22 Mo |m| 1.01 to 1.38 Eu +6.78,+6.78
Our code's search              -192087.69243  0.0       Mn +4.22 Mo |m| 1.03 to 1.18 Eu +6.78,+6.78
U-ramping                      -192083.93508  0.0       Mn +4.22 Mo |m| 0.90 to 1.31 Eu -0.97,-6.78

Unlike fillings after relaxation of the cell and atoms in r²SCAN+U+D4, polymorph F4. The spin orders are calculated on filling 2
state      atoms  volume (Å³ an atom)  space group  E (eV)         gap (eV)  moments (μB)
filling 1  60     12.952               P1           -192096.21711  0.0       Mn +4.26 Mo |m| 0.97 to 1.44 Eu +6.80,+6.81
filling 2  60     12.98                P1           -192096.29826  0.505     Mn +4.26 Mo |m| 0.66 to 1.65 Eu +6.80,+6.81
filling 3  60     12.875               P1           -192092.71235  0.864     Mn +4.26 Mo |m| 0.00 to 1.11 Eu +6.80,+6.82

The same in HSE06+D4, polymorph F4
state      E (eV)         gap (eV)  moments (μB)
filling 2  -191845.89902  0.253     O |m| 0.01 to 0.11 Mn +4.25 Mo |m| 0.61 to 1.58 Eu +6.77,+6.76
filling 1  -191845.77748  0.0       O |m| 0.01 to 0.10 Mn +4.25 Mo |m| 0.92 to 1.34 Eu +6.76,+6.76
filling 3  -191844.4187   0.778     Mn +4.24 Mo |m| 0.02 to 1.00 Eu +6.77,+6.78

The primitive cell to which the supercells and wavevectors below refer, and its spins, polymorph F4
a =  -0.0147  -8.0680  -0.0028  (Å; length 8.068)
b =  -8.0226  -0.0147  -0.0152  (Å; length 8.023)
c =   0.0171  -0.0041 -12.0318  (Å; length 12.032)
element  fractional position   moment (μB)
Mn       0.9971 0.5023 0.6664  +4.26
Mo       0.7537 0.7457 0.1688  +1.09
Mo       0.7455 0.2536 0.5055  +1.12
Mo       0.7512 0.2509 0.1705  +1.16
Mo       0.7526 0.7501 0.8330  +1.14
Mo       0.7458 0.7505 0.5048  +1.14
Mo       0.7531 0.2507 0.8307  +1.12
Mo       0.2473 0.2515 0.8326  +1.15
Mo       0.2457 0.2533 0.1705  +1.09
Mo       0.2529 0.2533 0.5037  +1.11
Mo       0.2514 0.7495 0.5055  +1.09
Mo       0.2466 0.7490 0.8363  +1.65
Mo       0.2482 0.7486 0.1697  +0.66
Eu       0.4947 0.0039 0.3264  +6.80
Eu       0.5009 0.4993 0.3247  +6.81

Collinear spin orders in r²SCAN+U, polymorph F4: the lowest 14 of 31, each against parallel spins in its own supercell (rows of the matrix on the primitive cell)
supercell    spins            above parallel (meV a primitive cell)  gap (eV)
100/010/001  ddddddduuuuuuuu  -312.323                               0.84
100/010/001  udddddduuuuuudu  -309.226                               0.84
100/010/001  udddddduuuuuuuu  -307.263                               0.84
100/010/001  duuuuuudddddduu  -303.289                               0.84
100/010/001  udddddduuuuuuud  -299.857                               0.84
100/010/001  uduuududduuuduu  -270.017                               1.07
100/010/001  uududdddudddudd  -234.062                               0.79
100/010/001  duuudduuuuddudd  -222.183                               0.67
100/010/001  dduduududuuuddd  -212.980                               0.75
100/010/001  dduudduddduuuuu  -203.815                               0.59
100/010/001  dddduudddduuddu  -199.061                               0.66
100/010/001  dudduuduuuddddu  -198.058                               0.60
100/010/001  uduudduddduuudu  -195.919                               0.60
100/010/001  uuuududuudddudu  -193.827                               0.77

The order that is called the lowest from here on, polymorph F4
ddddddduuuuuuuu in 100/010/001

Orders of polymorph F4 that are left out of that ranking and of the fit
supercell    spins            above parallel (meV a primitive cell)  why
100/010/001  uddudddduduuuud  -146.647                               A shell's filling changed, in it or in its cell's parallel start.

Heisenberg fit, E = −Σ J s·s′ over pairs of unit spins within 7.0 Å, polymorph F4: 31 orders, rms energy 191.280 meV, rms miss of an order that is left out 41.960 meV
pair   distance (Å)  pairs a cell  J (meV)         error (meV)
Eu–Eu  3.97–4.05     2             not determined
Eu–Mn  5.74–5.78     2             not determined
Eu–Mn  6.98–6.98     1             not determined
Eu–Mo  3.39–3.58     16            -0.814          0.795
Eu–Mo  6.54–6.73     38            not determined
Eu–Mo  6.74–6.79     10            not determined
Mn–Mo  3.44–3.49     8             -3.460          2.166
Mn–Mo  6.59–6.73     24            not determined
Mo–Mo  3.91–4.09     36            1.290           0.499
Mo–Mo  5.59–5.78     72            -2.413          0.287
Mo–Mo  6.89–7.00     39            -0.298          0.281

Our DFT code, HSE06, polymorph F4, the lowest order, run in supercell 100/010/001
Crystal: 60 atoms, lattice volume = 778.773 Å³
Magnetization: 9.0000 μB (280.0000 up, 271.0000 down)
Absolute magnetization: 41.9609 μB (∫|ρ↑−ρ↓|, with the PAW one-centre terms)
E sigma→0 (E₀):  -191831.382612 eV

Our DFT code, HSE06, polymorph F4, a rival (udddddduuuuuudu in 100/010/001), run in supercell 100/010/001
Crystal: 60 atoms, lattice volume = 778.773 Å³
Magnetization: 5.0000 μB (278.0000 up, 273.0000 down)
Absolute magnetization: 41.9419 μB (∫|ρ↑−ρ↓|, with the PAW one-centre terms)
E sigma→0 (E₀):  -191831.383809 eV


No Monte Carlo for polymorph F4, as the fit doesn't determine the couplings: the nearest pair's is undetermined, or its error is over half of the largest
range of the orders' energies, a spin, over k_B (K): 242

The lowest order after its own relaxation in r²SCAN+U+D4, polymorph F4
state         atoms  volume (Å³ an atom)  space group  E (eV)         gap (eV)  moments (μB)
lowest order  60     12.928               P1           -192096.64302  0.843     Mn -4.25 Mo |m| 0.59 to 1.63 Eu +6.79,+6.82



Our DFT code, the lowest of the runs with spin–orbit coupling, polymorph F4. Fully relativistic potentials give this energy a zero of its own.
  R²SCAN+U gives a shell that isn't half full too little orbital moment, in an f shell by several times, so its orbital and total
  moments here are unreliable
Magnetization: |M| = 8.9522 μB,  M = (+6.3341, -6.3262, -0.0013) μB
E sigma→0 (E₀):  -191737.957875 eV
--- Hubbard shell moments (per corrected site; Tr N in electrons; μ in μ_B) ---
  shell 0 (Mn): Tr N=5.1730  μ_S=(-3.3740, +3.3722, -0.0070)  μ_L=(-0.0005, +0.0007, +0.0002)  μ=(-3.3745, +3.3729, -0.0069)
  shell 1 (Mo): Tr N=4.0985  μ_S=(-1.2556, +1.2554, -0.0045)  μ_L=(+0.0686, -0.0781, +0.0049)  μ=(-1.1870, +1.1773, +0.0004)
  shell 2 (Mo): Tr N=4.1075  μ_S=(-1.2553, +1.2567, -0.0024)  μ_L=(+0.0253, -0.0856, -0.0035)  μ=(-1.2300, +1.1711, -0.0060)
  shell 3 (Mo): Tr N=4.1175  μ_S=(-1.2576, +1.2552, -0.0024)  μ_L=(+0.0692, -0.0152, +0.0018)  μ=(-1.1884, +1.2399, -0.0006)
  shell 4 (Mo): Tr N=4.0973  μ_S=(-1.2807, +1.2812, -0.0009)  μ_L=(+0.0198, -0.0824, +0.0063)  μ=(-1.2608, +1.1988, +0.0054)
  (the other shells' lines are left out)

Our DFT code, high-frequency dielectric response in HSE06, polymorph F4
The run left the spins that it started with, so it sets no share of exact exchange, and the final method is HSE06+D4.


The lowest order's own cell after that relaxation, and its moments over 0.3 μB, polymorph F4
a =   0.0013  -7.9670   0.0003  (Å; length 7.967)
b =  -7.9345   0.0012  -0.0104  (Å; length 7.935)
c =   0.0237   0.0005 -11.8499  (Å; length 11.850)
element  fractional position   moment (μB)
Mn       0.9991 0.5018 0.6664  -4.21
Mo       0.7516 0.7460 0.1690  -0.94
Mo       0.7480 0.2557 0.5041  -0.96
Mo       0.7495 0.2504 0.1719  -0.96
Mo       0.7515 0.7510 0.8336  -1.00
Mo       0.7477 0.7515 0.5067  -1.00
Mo       0.7518 0.2507 0.8296  -1.01
Mo       0.2477 0.2521 0.8321  +1.04
Mo       0.2456 0.2536 0.1706  +0.94
Mo       0.2510 0.2555 0.5037  +1.00
Mo       0.2501 0.7475 0.5043  +1.05
Mo       0.2467 0.7496 0.8375  +1.08
Mo       0.2477 0.7489 0.1688  +0.87
Eu       0.4984 0.0082 0.3268  +6.72
Eu       0.5020 0.5034 0.3265  +6.75

Starting structure, polymorph F2 (state F2-1), from a relaxation in r²SCAN+rVV10 that didn't meet its tolerances
atoms  volume (Å³ an atom)
60     13.865

Our DFT code, linear response in r²SCAN+U, polymorph F2, in a first state, with U in = Eu 4.0 eV, Mn 4.0 eV, Mo 4.0 eV, cell repeated 1×1×1
Crystal: 60 atoms, lattice volume = 831.887 Å³
Mn (atom 36 and its equivalents): n₀ = 5.1929, χ₀ = -0.0611 eV⁻¹, χ = -0.0488 eV⁻¹, U = 4.096 eV
Mo (atom 39 and its equivalents): n₀ = 4.2882, χ₀ = -0.4858 eV⁻¹, χ = -0.1804 eV⁻¹, U = 3.467 eV
Mo (atom 40 and its equivalents): n₀ = 4.2744, χ₀ = -0.6070 eV⁻¹, χ = -0.1862 eV⁻¹, U = 3.617 eV
Mo (atom 41 and its equivalents): n₀ = 4.2669, χ₀ = -0.5051 eV⁻¹, χ = -0.1828 eV⁻¹, U = 3.463 eV
Mo (atom 42 and its equivalents): n₀ = 4.2553, χ₀ = -0.5231 eV⁻¹, χ = -0.1843 eV⁻¹, U = 3.454 eV
Mo (atom 43 and its equivalents): n₀ = 4.4371, χ₀ = -0.9720 eV⁻¹, χ = -0.1758 eV⁻¹, U = 4.147 eV
Mo (atom 44 and its equivalents): n₀ = 4.2294, χ₀ = -0.4191 eV⁻¹, χ = -0.1752 eV⁻¹, U = 3.291 eV
Mo (atom 45 and its equivalents): n₀ = 4.4124, χ₀ = -0.6291 eV⁻¹, χ = -0.1747 eV⁻¹, U = 3.253 eV
Mo (atom 46 and its equivalents): n₀ = 4.1735, χ₀ = -0.5022 eV⁻¹, χ = -0.1807 eV⁻¹, U = 3.497 eV
Mo (atom 47 and its equivalents): n₀ = 4.2773, χ₀ = -0.4079 eV⁻¹, χ = -0.1734 eV⁻¹, U = 3.273 eV
Mo (atom 48 and its equivalents): n₀ = 4.2971, χ₀ = -0.6045 eV⁻¹, χ = -0.1906 eV⁻¹, U = 3.493 eV
Mo (atom 49 and its equivalents): n₀ = 4.2932, χ₀ = -0.4673 eV⁻¹, χ = -0.1805 eV⁻¹, U = 3.360 eV
Mo (atom 50 and its equivalents): n₀ = 4.2464, χ₀ = -0.4987 eV⁻¹, χ = -0.1822 eV⁻¹, U = 3.437 eV
Eu (atom 51 and its equivalents): n₀ = 6.4292, χ₀ = -1.8530 eV⁻¹, χ = -0.1398 eV⁻¹, U = 5.983 eV
Eu (atom 52 and its equivalents): n₀ = 6.0977, χ₀ = -0.0769 eV⁻¹, χ = -0.0574 eV⁻¹, U = 4.373 eV
